# A search for the first reaction for F1-1: K3RbV8Ag3AuO24

Its self-consistent runs, the preliminary ones and those for corrections included. Energies and band edges depend on the cutoff and k-points, and different programs and functionals share no zero
| Program | Functional | Cutoff (eV) | Cell | Å³/atom | k-points | Energy (eV) | Pressure (GPa) | Largest force (eV/Å) |
| --- | --- | --- | --- | --- | --- | --- | --- | --- |
| VASP | r2scan+rvv10 (spin) | 500 | Ag2Au2O4 | 14.526 | 18 | −161.27386 |  | 0.0657 |
| VASP | r2scan+rvv10 | 600 | Ag2Au2O4 | 14.085 | 11 | −161.33300 | 0.041 | 0.0013 |
| VASP | r2scan+rvv10 | 600 | Ag2Au2O4 | 14.103 | 18 | −161.32887 | −0.028 | 0.0041 |
| VASP | r2scan+rvv10 | 600 | Ag2Au2O4 | 14.103 | 66 | −161.33318 | −0.001 | 0.0076 |
| VASP | r2scan+rvv10 | 600 | Ag2Au2O4 | 14.103 | 63 | −161.33326 | 0.000 | 0.0076 |
| VASP | r2scan+rvv10 (spin) | 500 | V4Ag4O12 | 12.446 | 9 | −245.12020 |  | 0.6026 |
| VASP | r2scan+rvv10 | 600 | V4Ag4O12 | 12.219 | 6 | −245.32517 | 0.113 | 0.0367 |
| VASP | r2scan+rvv10 | 600 | V4Ag4O12 | 12.219 | 33 | −245.32149 | 0.077 | 0.0368 |
| VASP | r2scan+rvv10 (spin) | 500 | K3V5O14 | 14.844 | 8 | −240.78614 |  | 0.8259 |
| VASP | r2scan+rvv10 | 600 | K3V5O14 | 14.301 | 6 | −240.95703 | −0.049 | 0.0113 |
| VASP | r2scan+rvv10 | 600 | K3V5O14 | 14.301 | 16 | −240.95821 | −0.031 | 0.0108 |
| VASP | r2scan+rvv10 (spin) | 500 | Rb3V5O14 | 15.825 | 8 | −264.05617 |  | 0.8256 |
| VASP | r2scan+rvv10 | 600 | Rb3V5O14 | 15.197 | 4 | −264.22928 | −0.039 | 0.0121 |
| VASP | r2scan+rvv10 | 600 | Rb3V5O14 | 15.197 | 16 | −264.22992 | −0.022 | 0.0150 |
| VASP | r2scan+rvv10 (spin) | 500 | K2V4Ag2O12 | 14.978 | 9 | −230.82541 |  | 0.5383 |
| VASP | r2scan+rvv10 | 600 | K2V4Ag2O12 | 14.632 | 6 | −231.00874 | −0.023 | 0.0304 |
| VASP | r2scan+rvv10 | 600 | K2V4Ag2O12 | 14.632 | 24 | −231.00837 | −0.032 | 0.0303 |
| VASP | r2scan+rvv10 (spin) | 500 | Ag4O4 | 13.552 | 18 | −99.57934 |  | 0.1103 |
| VASP | r2scan+rvv10 | 600 | Ag4O4 | 13.213 | 18 | −99.66034 | 0.028 | 0.0141 |
| VASP | r2scan+rvv10 | 600 | Ag4O4 | 13.213 | 82 | −99.67556 | 0.003 | 0.0161 |
| VASP | r2scan+rvv10 | 600 | Ag4O4 | 13.213 | 56 | −99.67621 | −0.004 | 0.0181 |
| VASP | r2scan+rvv10 (spin) | 500 | K1O8 | 16.214 | 14 | −56.40545 |  | 1.4289 |
| VASP | r2scan+rvv10 (spin) | 600 | K1O8 | 16.821 | 14 | −57.15204 | −0.016 | 0.0769 |
| VASP | r2scan+rvv10 (spin) | 600 | K1O8 | 16.772 | 13 | −57.15309 | 0.004 | 0.0188 |
| VASP | r2scan+rvv10 (spin) | 600 | K1O8 | 16.759 | 21 | −57.15467 | 0.011 | 0.0107 |
| VASP | r2scan+rvv10 | 500 | K1O8 | 16.759 | 21 | −55.52044 |  | 1.4322 |
| VASP | r2scan+rvv10 (spin) | 500 | K1O8 | 16.759 | 21 | −57.14408 |  | 0.0886 |
| VASP | r2scan+rvv10 (spin) | 500 | K1O8 | 16.759 | 21 | −57.14408 |  | 0.0901 |
| VASP | r2scan+rvv10 (spin) | 500 | K2O16 | 16.759 | 14 | −114.24271 |  | 1.6075 |
| VASP | r2scan+rvv10 (spin) | 500 | K1O8 | 16.759 | 24 | −57.14244 |  | 0.1095 |
| VASP | r2scan+rvv10 (spin) | 500 | K1O8 | 16.759 | 31 | −57.24492 |  | 1.1767 |
| VASP | r2scan+rvv10 (spin) | 500 | K1O8 | 16.759 | 21 | −57.14408 |  | 0.0896 |
| VASP | r2scan+rvv10 (spin) | 500 | K1O8 | 16.759 | 21 | −57.14409 |  | 0.0883 |
| VASP | r2scan+rvv10 (spin) | 500 | K2O16 | 16.759 | 14 | −114.25090 |  | 1.4970 |
| VASP | r2scan+rvv10 (spin) | 500 | K2O16 | 16.759 | 16 | −114.23795 |  | 1.5505 |
| VASP | r2scan+rvv10 (spin) | 600 | K2O16 | 15.620 | 12 | −114.91580 | −0.043 | 0.0429 |
| VASP | r2scan+rvv10 (spin) | 600 | K2O16 | 15.539 | 9 | −114.91651 | 0.004 | 0.0119 |
| VASP | r2scan+rvv10 (spin) | 600 | K2O16 | 17.006 | 14 | −114.77769 | −0.029 | 0.0150 |
| VASP | r2scan+rvv10 (spin) | 600 | K2O16 | 16.970 | 8 | −114.77813 | 0.022 | 0.0238 |
| VASP | r2scan+rvv10 (spin) | 600 | K2O16 | 15.539 | 24 | −114.91676 | −0.063 | 0.0112 |
| VASP | r2scan+rvv10 (spin) | 500 | K1O8 | 16.214 | 33 | −56.40468 |  | 1.4305 |
| VASP | r2scan+rvv10 (spin) | 500 | K1O8 | 16.214 | 33 | −56.40467 |  | 1.4284 |
| VASP | r2scan+rvv10 (spin) | 500 | K1O8 | 16.214 | 33 | −56.40468 |  | 1.4298 |
| VASP | r2scan+rvv10 (spin) | 500 | K1O8 | 16.214 | 33 | −56.24830 |  | 1.0646 |
| VASP | r2scan+rvv10 (spin) | 500 | K1O8 | 15.539 | 33 | −57.15990 |  | 1.3496 |
| VASP | r2scan+rvv10 (spin) | 500 | K1O8 | 15.539 | 33 | −57.23311 |  | 0.9041 |
| VASP | r2scan+rvv10 (spin) | 500 | K1O8 | 15.539 | 33 | −57.45611 |  | 0.0804 |
| VASP | r2scan+rvv10 (spin) | 500 | K1O8 | 15.539 | 33 | −57.23447 |  | 1.5563 |
| VASP | r2scan+rvv10 (spin) | 500 | K1O8 | 15.539 | 33 | −56.91467 |  | 0.5295 |
| VASP | r2scan+rvv10 (spin) | 500 | K2O16 | 15.539 | 18 | −114.88720 |  | 0.0932 |
| VASP | r2scan+rvv10 (spin) | 500 | K1O8 | 15.539 | 33 | −57.16144 |  | 1.3482 |
| VASP | r2scan+rvv10 (spin) | 500 | K2O16 | 15.539 | 18 | −114.90016 |  | 0.1336 |
| VASP | r2scan+rvv10 (spin) | 600 | K1O8 | 15.415 | 22 | −57.35479 | 0.025 | 0.0336 |
| VASP | r2scan+rvv10 (spin) | 600 | K1O8 | 16.398 | 22 | −57.36941 | −0.034 | 0.0264 |
| VASP | r2scan+rvv10 (spin) | 600 | K1O8 | 16.336 | 13 | −57.36910 | 0.029 | 0.0072 |
| VASP | r2scan+rvv10 (spin) | 600 | K1O8 | 16.393 | 22 | −57.36909 | −0.007 | 0.0039 |
| VASP | r2scan+rvv10 (spin) | 600 | K1O8 | 15.415 | 44 | −57.35472 | −0.056 | 0.0335 |
| VASP | r2scan+rvv10 (spin) | 600 | K1O8 | 16.393 | 44 | −57.36945 | −0.066 | 0.0039 |
| VASP | r2scan+rvv10 (spin) | 500 | Ag2Au4O8 | 13.074 | 8 | −284.35904 |  | 0.0847 |
| VASP | r2scan+rvv10 (spin) | 600 | Ag2Au4O8 | 12.746 | 8 | −284.44472 | 0.023 | 0.0054 |
| VASP | r2scan+rvv10 (spin) | 600 | Ag2Au4O8 | 12.746 | 24 | −284.44565 | 0.041 | 0.0055 |
| VASP | r2scan+rvv10 | 500 | Ag2Au4O8 | 12.746 | 14 | −284.17191 |  | 0.0795 |
| VASP | r2scan+rvv10 (spin) | 500 | Ag2Au4O8 | 12.746 | 14 | −284.40429 |  | 0.0116 |
| VASP | r2scan+rvv10 (spin) | 500 | Ag2Au4O8 | 12.746 | 14 | −284.37656 |  | 0.0147 |
| VASP | r2scan+rvv10 (spin) | 500 | Ag4Au8O16 | 12.746 | 20 | −568.76792 |  | 0.0209 |
| VASP | r2scan+rvv10 (spin) | 600 | Ag2Au4O8 | 12.746 | 21 | −284.44550 | 0.041 | 0.0052 |
| VASP | r2scan+rvv10 (spin) | 500 | V2Ag6O8 | 14.434 | 9 | −210.65003 |  | 0.3415 |
| VASP | r2scan+rvv10 | 600 | V2Ag6O8 | 14.088 | 6 | −210.84036 | 0.165 | 0.0288 |
| VASP | r2scan+rvv10 | 600 | V2Ag6O8 | 14.088 | 34 | −210.84067 | 0.189 | 0.0289 |
| VASP | r2scan+rvv10 (spin) | 500 | K4V4O12 | 15.663 | 8 | −216.45927 |  | 0.6091 |
| VASP | r2scan+rvv10 | 600 | K4V4O12 | 15.178 | 6 | −216.59901 | −0.028 | 0.0071 |
| VASP | r2scan+rvv10 | 600 | K4V4O12 | 15.178 | 22 | −216.59818 | −0.029 | 0.0053 |
| VASP | r2scan+rvv10 (spin) | 500 | Rb2V6O16 | 13.781 | 8 | −280.36729 |  | 0.9606 |
| VASP | r2scan+rvv10 | 600 | Rb2V6O16 | 13.320 | 6 | −280.58327 | 0.001 | 0.0090 |
| VASP | r2scan+rvv10 | 600 | Rb2V6O16 | 13.320 | 24 | −280.58358 | 0.026 | 0.0091 |
